# Optical properties: Ce3Tl2Zn2O9, polymorph S27

The nominal charges in Ce3Tl2Zn2O9 are Ce +4, Tl +1, Zn +2 and O -2.

Optical properties of Ce3Tl2Zn2O9 in polymorph S27
Structure: S27 (P1), 64 atoms
Method: independent electrons in r²SCAN+rVV10, shifted by 0.79 eV to HSE06's gap
Left out: excitons, local fields (not in the ±; a field response has them), transitions that need a phonon, spin–orbit coupling in the spectrum, bands over 18 eV up
Not converged: absorption just above the edge, and so its onset and a film's efficiency
Not in the ±: the r²SCAN run that starts HSE06 had not fully settled, which can carry over to HSE06's gap (S27 (P1))
Not in the ±: the coarser mesh has a higher valence top, narrowing r²SCAN+rVV10's gap from 1.00 to 0.92 eV, so HSE06's gap or the shift may be off by about as much (S27 (P1))

VASP, diagonal of the static dielectric tensor before the shift (principal values and birefringence use the whole tensor)
     E(ev)        X           Y           Z
    0.000000    6.609685    6.835048    6.514756

VASP, HSE06's levels at the band edges (eV)
 k-point     2 :       0.5000    0.0000    0.0000
  band No.  band energies     occupation
    287       3.8838      2.00000
    288       4.2093      2.00000
    289       6.0238      0.00000
    290       6.0333      0.00000
 k-point     1 :       0.0000    0.0000    0.0000
  band No.  band energies     occupation
    287       3.6386      2.00000
    288       3.9730      2.00000
    289       5.9918      0.00000
    290       6.0092      0.00000

Direct transitions in r²SCAN+rVV10, with oscillator strengths f along x, y, z
lowest: 1.015 eV at (0, 0.333, 0), (O p 48% and Tl s 38%) → (Ce f 98%), f = 0.0001, 0.0004, 0.0009
no single one among the 20 lowest at each point (from at most the 11 highest filled bands to at most the 7 lowest empty ones) has f ≥ 0.05

First and highest prominent peaks of the mean ε₂ below 12 eV
3.72 eV: 7.09, O p → Ce f 55%
10.82 eV: 3.87, O p → Ce d 35% and O p → O p 10%

Colour of daylight after 10 µm (CIELAB)
after the shift: L* 2, a* 13, b* 3
with no shift: L* 0, a* 0, b* 0

Values (± is the change between k-meshes, and at least the last digit)
Gap in r²SCAN+rVV10 (eV): 1.00
Gap in HSE06 (eV): 1.78 ± 0.12
Least direct gap after the shift (eV): 1.80 ± 0.12
Gap in HSE06 with r²SCAN's spin–orbit change (eV): 1.67 ± 0.12
Mean electronic permittivity after the shift: 5.80 ± 0.10
Most that the missing bands could add to it, by the sum rule: 1.39
Mean permittivity with no shift: 6.65
Mean index at 1064 nm: 2.471 ± 0.027
Birefringence at 1064 nm without local fields: 0.074 ± 0.008
Energy at which absorption first reaches 1 per µm (eV): 2.08 ± 0.10
Absorption 0.5 eV above the least direct gap (1/µm): 1.8 ± 0.1
Exciton's radius in the hydrogen model (Å): 1.0 (under the model's least radius, 8; binding: no value)
Ideal solar efficiency of a 500 nm film (%): 19.3 ± 1.7
Solar limit of a perfect absorber with the same gap (%): 27.5 ± 2.4

Wall time and hardware
Rough PBE steps, only to start the orbitals (for the spectrum; the 3 starts that it took to settle the electrons), in VASP at 600 eV, 64 atoms of S27 (P1), 4 k-points, 384 bands: 6009 s on 16 CPU cores (AMD EPYC)
r²SCAN+rVV10, self-consistent (for the spectrum; the 4 passes that it took to settle the electrons), in VASP at 600 eV, 64 atoms of S27 (P1), 4 k-points, 384 bands: 15662 s on 16 CPU cores (AMD EPYC)
r²SCAN+rVV10, dielectric function at the held density (for the spectrum), in VASP at 600 eV, 64 atoms of S27 (P1), 4 k-points, 560 bands: 611 s on 16 CPU cores (AMD EPYC)
r²SCAN+rVV10, dielectric function at the held density (for the spectrum), in VASP at 600 eV, 64 atoms of S27 (P1), 10 k-points, 560 bands: 1441 s on 16 CPU cores (AMD EPYC)
r²SCAN+rVV10, dipoles at single k-points at the held density (for the spectrum), in VASP at 600 eV, 64 atoms of S27 (P1), 3 k-points, 400 bands: 887 s on 16 CPU cores (AMD EPYC)
Rough PBE steps, only to start the orbitals (for HSE06's gap), in VASP at 500 eV, 64 atoms of S27 (P1), 4 k-points, 382 bands: 2826 s on 16 CPU cores (AMD EPYC)
r²SCAN, self-consistent (for HSE06's gap), in VASP at 500 eV, 64 atoms of S27 (P1), 4 k-points, 382 bands: 1713 s on 16 CPU cores (AMD EPYC)
r²SCAN, continued with the band edges' points (for HSE06's gap), in VASP at 500 eV, 64 atoms of S27 (P1), 6 k-points, 382 bands: 4032 s on 16 CPU cores (AMD EPYC)
HSE06, self-consistent from r²SCAN orbitals (for HSE06's gap), in VASP at 500 eV, 64 atoms of S27 (P1), 6 k-points, 384 bands: 8410 s on 16 CPU cores (AMD EPYC)
Rough PBE steps, only to start the orbitals (for the error bar of HSE06's gap), in VASP at 500 eV, 64 atoms of S27 (P1), 1 k-point, 384 bands: 594 s on 16 CPU cores (AMD EPYC)
r²SCAN, self-consistent (for the error bar of HSE06's gap), in VASP at 500 eV, 64 atoms of S27 (P1), 1 k-point, 384 bands: 226 s on 16 CPU cores (AMD EPYC)
r²SCAN, continued with the band edges' points (for the error bar of HSE06's gap), in VASP at 500 eV, 64 atoms of S27 (P1), 3 k-points, 384 bands: 1124 s on 16 CPU cores (AMD EPYC)
HSE06, self-consistent from converged r²SCAN orbitals (for the error bar of HSE06's gap), in VASP at 500 eV, 64 atoms of S27 (P1), 3 k-points, 384 bands: 995 s on 16 CPU cores (AMD EPYC)
Rough PBE steps, only to start the orbitals (for the spin–orbit change), in VASP at 500 eV, 64 atoms of S27 (P1), 4 k-points, 390 bands: 694 s on 60 CPU cores (AMD EPYC)
r²SCAN, self-consistent (for the spin–orbit change), in VASP at 500 eV, 64 atoms of S27 (P1), 4 k-points, 390 bands: 248 s on 60 CPU cores (AMD EPYC)
r²SCAN, continued with the band edges' points (for the spin–orbit change), in VASP at 500 eV, 64 atoms of S27 (P1), 6 k-points, 385 bands: 153 s on 60 CPU cores (AMD EPYC)
Rough PBE steps, only to start the orbitals of spinors (for the spin–orbit change), in VASP at 500 eV, 64 atoms of S27 (P1), 4 k-points, 765 bands: 1158 s on 60 CPU cores (AMD EPYC)
r²SCAN with spin–orbit coupling, self-consistent (for the spin–orbit change), in VASP at 500 eV, 64 atoms of S27 (P1), 4 k-points, 765 bands: 2304 s on 60 CPU cores (AMD EPYC)
r²SCAN with spin–orbit coupling, continued with the band edges' points (for the spin–orbit change), in VASP at 500 eV, 64 atoms of S27 (P1), 6 k-points, 765 bands: 743 s on 60 CPU cores (AMD EPYC)

Further known sources of error: the electrons' incomplete convergence.
